# Phonons of AgBF4 in DFT: Ag4B2OF8

Calculated with VASP (r²SCAN+rVV10) and phonopy.

## The displacements

| Run | Atom | Displacement (Å) | Energy above the undisplaced cell (meV) | Restoring force over displacement (eV/Å²) | Electronic steps |
| --- | --- | --- | --- | --- | --- |
| 1 | B 1 | −0.0137 −0.0090 −0.0114 | 8.80 | 36.530 | 9 |
| 2 | B 1 | 0.0137 0.0090 −0.0114 | 8.90 | 36.851 | 9 |
| 3 | F 17 | −0.0137 −0.0090 −0.0114 | 6.90 | 26.444 | 9 |
| 4 | F 17 | 0.0137 0.0090 −0.0114 | 2.99 | 7.862 | 9 |
| 5 | F 33 | −0.0137 −0.0090 −0.0114 | 2.51 | 6.632 | 9 |
| 6 | F 33 | 0.0137 0.0090 −0.0114 | 6.71 | 26.342 | 9 |
| 7 | F 49 | 0.0000 −0.0200 0.0000 | 5.70 | 19.156 | 9 |
| 8 | F 49 | −0.0137 −0.0090 −0.0114 | 5.32 | 16.993 | 9 |
| 9 | F 49 | 0.0137 0.0090 −0.0114 | 2.24 | 6.125 | 9 |
| 10 | Ag 81 | −0.0137 −0.0090 −0.0114 | 1.93 | 3.294 | 9 |
| 11 | Ag 81 | 0.0137 0.0090 −0.0114 | 1.94 | 3.291 | 9 |
| 12 | B 1 | 0.0137 0.0090 0.0114 | 8.34 | 34.919 | 9 |
| 13 | B 1 | −0.0137 −0.0090 0.0114 | 8.44 | 35.596 | 9 |
| 14 | F 17 | 0.0137 0.0090 0.0114 | 6.06 | 24.043 | 9 |
| 15 | F 17 | −0.0137 −0.0090 0.0114 | 3.02 | 7.863 | 9 |
| 16 | F 33 | 0.0137 0.0090 0.0114 | 2.99 | 6.566 | 9 |
| 17 | F 33 | −0.0137 −0.0090 0.0114 | 6.21 | 23.944 | 9 |
| 18 | F 49 | 0.0000 0.0200 0.0000 | 5.11 | 20.693 | 9 |
| 19 | F 49 | 0.0137 0.0090 0.0114 | 4.54 | 18.061 | 9 |
| 20 | F 49 | −0.0137 −0.0090 0.0114 | 3.12 | 6.401 | 9 |
| 21 | Ag 81 | 0.0137 0.0090 0.0114 | 2.24 | 3.273 | 9 |
| 22 | Ag 81 | −0.0137 −0.0090 0.0114 | 2.24 | 3.244 | 9 |

## The run that the report quotes

```
DAV:   3    -0.839306475421E+03    0.75264E-02   -0.34198E-01  1424   0.176E+00    0.864E-01
DAV:   4    -0.839299300033E+03    0.71754E-02   -0.31321E-02  1432   0.762E-01    0.428E-01
DAV:   5    -0.839298899015E+03    0.40102E-03   -0.10503E-02  1416   0.444E-01    0.113E-01
DAV:   6    -0.839298789371E+03    0.10964E-03   -0.88470E-04  1552   0.158E-01    0.477E-02
DAV:   7    -0.839298855485E+03   -0.66114E-04   -0.29223E-04  1408   0.633E-02    0.249E-02
DAV:   8    -0.839298862109E+03   -0.66244E-05   -0.22663E-05  1136   0.324E-02    0.759E-03
DAV:   9    -0.839298863422E+03   -0.13129E-05   -0.59153E-06   744   0.129E-02
   1 F= -.83929886E+03 E0= -.83929886E+03  d E =-.193997E-37
```

```
  FREE ENERGIE OF THE ION-ELECTRON SYSTEM (eV)
  ---------------------------------------------------
  free  energy   TOTEN  =      -839.29886342 eV

  energy  without entropy=     -839.29886342  energy(sigma->0) =     -839.29886342
 POSITION                                       TOTAL-FORCE (eV/Angst)
 -----------------------------------------------------------------------------------
      3.44061     -6.47453     -8.72433        -0.551236     -0.278487      0.421469
      3.42687     -1.29670     -8.71288        -0.004920      0.011034      0.018550
     -4.52870    -11.67027     -8.71288        -0.001092     -0.000560      0.006896
     -4.52870     -6.48348     -8.71288         0.001863      0.000598      0.010094
     -3.42687     -3.89009     -4.54669        -0.009383     -0.014781     -0.012178
     -3.42687     -9.07688     -4.54669         0.000342      0.017383     -0.025738
      4.52870      1.29670     -4.54669        -0.000106      0.005499     -0.019146
      4.52870     -3.89009     -4.54669         0.001059     -0.001807     -0.012023
      0.55092     -9.07688    -12.02777         0.002006      0.001795      0.018473
      0.55092     -3.89009    -12.02777        -0.002618     -0.001645      0.014233
      0.55092     -9.07688     -5.39799         0.013288      0.006280      0.001287
      0.55092     -3.89009     -5.39799         0.004899     -0.006138      0.008709
     -0.55092     -1.29670     -1.23179         0.009074     -0.003159     -0.000913
     -0.55092     -6.48348     -1.23179        -0.001916      0.002459     -0.009699
     -0.55092     -1.29670     -7.86158         0.004300      0.002412     -0.017169
     -0.55092     -6.48348     -7.86158         0.015496     -0.003094     -0.008908
      0.66136     -6.48348     -7.18541        -0.000189      0.002610      0.010174
      0.66136     -1.29670     -7.18541         0.008611     -0.000586      0.011902
      0.66136     -6.48348     -0.55563         0.010658      0.000198      0.010596
      0.66136     -1.29670     -0.55563         0.007031      0.000802      0.008304
     -0.66136     -3.89009     -6.07416        -0.012122      0.001169     -0.010095
     -0.66136     -9.07688     -6.07416        -0.015036     -0.002126     -0.009499
     -0.66136     -3.89009    -12.70394        -0.008748      0.000125     -0.011490
     -0.66136     -9.07688    -12.70394        -0.012319     -0.001152     -0.013773
     -4.63915     -3.89009     -3.87052        -0.001386      0.002095      0.004165
     -4.63915     -9.07688     -3.87052        -0.005626     -0.005725      0.012552
      3.31642      1.29670     -3.87052        -0.011387     -0.001161      0.012929
      3.31642     -3.89009     -3.87052        -0.010405      0.000422      0.011105
      4.63915     -6.48348     -9.38905         0.310989      0.037529     -0.194509
      4.63915     -1.29670     -9.38905         0.012818     -0.002109     -0.013001
     -3.31642    -11.67027     -9.38905         0.009317      0.000349     -0.008724
     -3.31642     -6.48348     -9.38905         0.008218     -0.000101     -0.009415
      6.32815      3.89009     -6.97467        -0.013608      0.002524     -0.014107
      6.32815     -1.29670     -6.97467        -0.011683     -0.001038     -0.008635
     -1.62742     -1.29670     -6.97467        -0.015518      0.000047     -0.002528
     -1.62742     -6.48348     -6.97467        -0.018082      0.000530     -0.004576
     -6.32815    -14.26366     -6.28490         0.013415     -0.000495      0.005608
     -6.32815     -9.07688     -6.28490         0.014471     -0.000086      0.006401
      1.62742     -9.07688     -6.28490         0.005451     -0.003748      0.015225
      1.62742     -3.89009     -6.28490         0.011651      0.001254      0.008142
     -2.35036     -3.89009     -3.65977         0.014783      0.007108     -0.006823
     -2.35036     -9.07688     -3.65977         0.012287     -0.007107     -0.002884
     -2.35036     -3.89009    -10.28956         0.014777     -0.000463     -0.004003
     -2.35036     -9.07688    -10.28956         0.013021      0.000129     -0.006335
      2.35036     -6.48348     -9.59979         0.089211      0.040248     -0.018830
      2.35036     -1.29670     -9.59979        -0.012642     -0.002801      0.004199
      2.35036     -6.48348     -2.97001        -0.012959      0.000076      0.009270
      2.35036     -1.29670     -2.97001        -0.014589     -0.000323      0.007039
     -0.63626     -2.44041     -2.05745         0.015516      0.023818     -0.002354
     -0.63626     -7.62720     -2.05745         0.018018      0.017888      0.000829
     -0.63626     -2.44041     -8.68723         0.018346      0.020201      0.002337
     -0.63626     -7.62720     -8.68723         0.014557      0.020511      0.000696
      0.63626      0.15298    -11.20212        -0.018664      0.020256     -0.004543
      0.63626     -5.03380    -11.20212        -0.017819      0.022364     -0.003678
      0.63626      0.15298     -4.57234        -0.022361      0.016007      0.002364
      0.63626     -5.03380     -4.57234        -0.020049      0.023155     -0.000929
     -3.34152     -2.74638     -5.37234        -0.016936     -0.014382      0.004436
     -3.34152     -7.93316     -5.37234        -0.020173     -0.026710      0.005536
      4.61405      2.44041     -5.37234        -0.016284     -0.023978      0.007642
      4.61405     -2.74638     -5.37234        -0.019554     -0.021150      0.000533
      3.34152     -5.33977     -7.88723         0.083871      0.015088     -0.057400
      3.34152     -0.15298     -7.88723         0.020063     -0.029086     -0.004632
     -4.61405    -10.52656     -7.88723         0.018950     -0.019024      0.000300
     -4.61405     -5.33977     -7.88723         0.018203     -0.019718     -0.001127
      0.63626     -7.93316    -11.20212        -0.019640     -0.021073     -0.004997
      0.63626     -2.74638    -11.20212        -0.018088     -0.019842     -0.002011
      0.63626     -7.93316     -4.57234        -0.022363     -0.021301      0.001630
      0.63626     -2.74638     -4.57234        -0.021836     -0.016999      0.000709
     -0.63626    -10.52656     -2.05745         0.012667     -0.021286     -0.001763
     -0.63626     -5.33977     -2.05745         0.018700     -0.020913      0.001594
     -0.63626    -10.52656     -8.68723         0.016148     -0.023190      0.003437
     -0.63626     -5.33977     -8.68723         0.016049     -0.017964      0.000382
      3.34152     -7.62720     -7.88723         0.093816      0.174254     -0.138873
      3.34152     -2.44041     -7.88723         0.021336      0.017638     -0.001947
     -4.61405    -12.81398     -7.88723         0.019771      0.020761      0.000418
     -4.61405     -7.62720     -7.88723         0.019089      0.020640     -0.000606
     -3.34152     -5.03380     -5.37234        -0.017822      0.022148      0.002499
     -3.34152    -10.22059     -5.37234        -0.017423      0.015761      0.007871
      4.61405      0.15298     -5.37234        -0.018580      0.017825      0.003306
      4.61405     -5.03380     -5.37234        -0.017030      0.022039      0.001266
      1.41016     -9.07688     -8.83100         0.015285      0.015721     -0.005135
      1.41016     -3.89009     -8.83100        -0.003750     -0.003824     -0.011241
      1.41016     -9.07688     -2.20121         0.003135      0.001262     -0.014954
      1.41016     -3.89009     -2.20121         0.001397     -0.002230     -0.014412
     -1.41016     -1.29670     -4.42857         0.019884     -0.000239     -0.003467
     -1.41016     -6.48348     -4.42857         0.002498      0.001048      0.012188
     -1.41016     -1.29670    -11.05835        -0.001580     -0.000155      0.014956
     -1.41016     -6.48348    -11.05835         0.000826      0.000917      0.015370
     -5.38794    -11.67027     -5.51611        -0.009558     -0.002036     -0.013889
     -5.38794     -6.48348     -5.51611        -0.002003      0.000908     -0.012745
      2.56763     -6.48348     -5.51611         0.002574     -0.008720     -0.032334
      2.56763     -1.29670     -5.51611         0.000733      0.001804     -0.015444
      5.38794      1.29670     -7.74346        -0.018069      0.004218      0.020553
      5.38794     -3.89009     -7.74346         0.001564      0.010581      0.023429
     -2.56763     -3.89009     -7.74346         0.001567     -0.000909      0.011226
     -2.56763     -9.07688     -7.74346         0.003553      0.001931      0.010652
 -----------------------------------------------------------------------------------
    total drift:                                0.000870      0.000414     -0.000122
```

## Frequencies at the wave vectors that the supercell holds, in THz

(0.000, 0.500, 0.500): 0.89 0.89 1.05 1.05 1.70 1.70 1.72 1.72 1.99 1.99 2.30 2.30 2.34 2.34 2.61 2.61 2.78 2.78 2.80 2.80 2.91 2.91 3.23 3.23 3.75 3.75 3.95 3.95 3.96 3.96 4.09 4.09 4.74 4.74 5.31 5.31 10.57 10.57 10.62 10.62 10.87 10.87 10.89 10.89 15.31 15.31 15.41 15.41 15.47 15.47 15.55 15.55 15.83 15.83 16.09 16.09 23.10 23.10 23.13 23.13 29.18 29.18 29.41 29.41 31.01 31.01 31.25 31.25 32.29 32.29 34.30 34.30

(0.500, 0.500, 0.000): 1.18 1.18 1.24 1.24 1.72 1.72 2.00 2.00 2.02 2.02 2.30 2.30 2.47 2.47 2.62 2.62 2.96 2.96 3.16 3.16 3.26 3.26 3.59 3.59 3.65 3.65 4.03 4.03 4.20 4.20 4.59 4.59 4.68 4.68 4.99 4.99 10.52 10.52 10.68 10.68 10.77 10.77 11.19 11.19 15.23 15.23 15.39 15.39 15.53 15.53 15.61 15.61 15.82 15.82 15.83 15.83 23.03 23.03 23.05 23.05 29.57 29.57 29.59 29.59 30.61 30.61 31.96 31.96 32.66 32.66 33.21 33.21

(0.500, 0.000, 0.500): 1.30 1.30 1.30 1.30 1.57 1.57 1.57 1.57 2.14 2.14 2.14 2.14 2.38 2.38 2.38 2.38 3.06 3.06 3.06 3.06 3.44 3.44 3.44 3.44 4.19 4.19 4.19 4.19 4.36 4.36 4.36 4.36 4.70 4.70 4.70 4.70 10.52 10.52 10.52 10.52 11.12 11.12 11.12 11.12 15.29 15.29 15.29 15.29 15.56 15.56 15.56 15.56 15.83 15.83 15.83 15.83 23.04 23.04 23.04 23.04 30.10 30.10 30.10 30.10 30.91 30.91 30.91 30.91 32.83 32.83 32.83 32.83

Further known sources of error: the phonons' missing dipole–dipole term.
